# A search under pressure: Ga2Ir3Pb3O12

DFT here is VASP in r²SCAN+rVV10.

S211 at 20 GPa, as DFT relaxed it:
P1; a 5.099, b 6.750, c 6.838, α 66.4, β 87.9, γ 86.6
Ga 0.262 0.910 0.124
Ga 0.744 0.089 0.375
Ir 0.244 0.431 0.603
Ir 0.755 0.088 0.883
Ir 0.256 0.933 0.609
Pb 0.808 0.587 0.399
Pb 0.737 0.618 0.875
Pb 0.265 0.383 0.120
O 0.598 0.824 0.536
O 0.835 0.368 0.227
O 0.381 0.220 0.475
O 0.158 0.636 0.738
O 0.083 0.968 0.341
O 0.399 0.626 0.312
O 0.913 0.058 0.639
O 0.594 0.369 0.731
O 0.943 0.807 0.061
O 0.555 0.080 0.139
O 0.089 0.225 0.891
O 0.445 0.912 0.875
Ga has 5 or 6 O at 1.83–2.24 Å; Ir has 5 or 6 O at 1.91–2.06 Å; Pb has 5 or 6 O at 2.16–2.61 Å; Ir–Pb contacts of 2.60 Å.

VASP's OSZICAR for S211 at 20 GPa, and the stress from its OUTCAR, to which the script adds a correction for the finite basis (the Pulay stress):
       N       E                     dE             d eps       ncg     rms          rms(c)
DAV:   1     0.480687359286E+04    0.48069E+04   -0.10188E+05 86292   0.303E+03
DAV:   2     0.869618222862E+03   -0.39373E+04   -0.36544E+04 78552   0.125E+03
DAV:   3    -0.297984743976E+03   -0.11676E+04   -0.10903E+04 80520   0.609E+02
DAV:   4    -0.518777838046E+03   -0.22079E+03   -0.21027E+03110068   0.329E+02
DAV:   5    -0.534976451199E+03   -0.16199E+02   -0.15434E+02114944   0.885E+01
DAV:   6    -0.535911990956E+03   -0.93554E+00   -0.90369E+00123720   0.177E+01    0.116E+02
DAV:   7    -0.438160554655E+03    0.97751E+02   -0.51330E+01105960   0.444E+01    0.808E+01
DAV:   8    -0.439330297322E+03   -0.11697E+01   -0.30621E+01121424   0.332E+01    0.606E+01
DAV:   9    -0.439486309632E+03   -0.15601E+00   -0.30633E+00105680   0.107E+01    0.485E+01
DAV:  10    -0.439293578778E+03    0.19273E+00   -0.39712E+00112880   0.125E+01    0.170E+01
DAV:  11    -0.439520937839E+03   -0.22736E+00   -0.23317E+00106104   0.826E+00    0.866E+00
DAV:  12    -0.439437677656E+03    0.83260E-01   -0.32354E-01109920   0.363E+00    0.489E+00
DAV:  13    -0.439410093004E+03    0.27585E-01   -0.13344E-01115944   0.222E+00    0.286E+00
DAV:  14    -0.439413933682E+03   -0.38407E-02   -0.41749E-02121688   0.108E+00    0.200E+00
DAV:  15    -0.439415847813E+03   -0.19141E-02   -0.18760E-02113760   0.821E-01    0.100E+00
DAV:  16    -0.439416335267E+03   -0.48745E-03   -0.41351E-03115328   0.462E-01    0.727E-01
DAV:  17    -0.439416469768E+03   -0.13450E-03   -0.21150E-03116824   0.232E-01    0.558E-01
DAV:  18    -0.439416115164E+03    0.35460E-03   -0.16050E-03115824   0.250E-01    0.272E-01
DAV:  19    -0.439416053610E+03    0.61554E-04   -0.56631E-04118272   0.150E-01    0.177E-01
DAV:  20    -0.439416010412E+03    0.43198E-04   -0.12981E-04103000   0.597E-02    0.150E-01
DAV:  21    -0.439415898912E+03    0.11150E-03   -0.13379E-04 98016   0.616E-02    0.562E-02
DAV:  22    -0.439415917693E+03   -0.18780E-04   -0.42308E-05 66024   0.357E-02    0.497E-02
DAV:  23    -0.439415896737E+03    0.20956E-04   -0.13179E-05 55468   0.251E-02    0.328E-02
DAV:  24    -0.439415866353E+03    0.30384E-04   -0.39838E-05 64452   0.286E-02    0.208E-02
DAV:  25    -0.439415874529E+03   -0.81770E-05   -0.95598E-06 53228   0.203E-02    0.161E-02
DAV:  26    -0.439415867586E+03    0.69432E-05   -0.34901E-05 62320   0.230E-02    0.181E-02
DAV:  27    -0.439415868299E+03   -0.71246E-06   -0.46884E-06 52220   0.183E-02
   1 F= -.43941587E+03 E0= -.43939936E+03  d E =-.330098E-01  mag=     0.0250
  in kB     194.61295   194.98055   194.65373     0.11645    -0.07174     0.13954
  external pressure =      194.75 kB  Pullay stress =        0.00 kB

S1 at 20 GPa, as DFT relaxed it:
P1; a 5.383, b 7.039, c 7.065, α 118.0, β 93.1, γ 106.6
Ga 0.021 0.517 0.714
Ga 0.989 0.012 0.206
Ir 0.504 0.982 0.498
Ir 0.494 0.476 0.490
Ir 0.473 0.978 0.992
Pb 0.976 0.490 0.223
Pb 0.946 0.010 0.678
Pb 0.530 0.502 0.984
O 0.877 0.640 0.558
O 0.121 0.904 0.368
O 0.100 0.319 0.435
O 0.620 0.915 0.214
O 0.106 0.400 0.891
O 0.085 0.815 0.961
O 0.427 0.661 0.777
O 0.400 0.647 0.361
O 0.856 0.103 0.012
O 0.362 0.055 0.770
O 0.634 0.324 0.625
O 0.506 0.288 0.191
Ga has 5 or 6 O at 1.85–2.05 Å; Ir has 5 or 6 O at 1.91–2.02 Å; Pb has 5 or 7 O at 2.15–2.54 Å; Ir–Pb contacts of 2.54 Å.

VASP's OSZICAR for S1 at 20 GPa, and the stress from its OUTCAR, to which the script adds a correction for the finite basis (the Pulay stress):
       N       E                     dE             d eps       ncg     rms          rms(c)
DAV:   1     0.480427590851E+04    0.48043E+04   -0.10192E+05 86256   0.301E+03
DAV:   2     0.874148693361E+03   -0.39301E+04   -0.36448E+04 78968   0.124E+03
DAV:   3    -0.296781392150E+03   -0.11709E+04   -0.10929E+04 80752   0.608E+02
DAV:   4    -0.518497521507E+03   -0.22172E+03   -0.21131E+03110348   0.329E+02
DAV:   5    -0.534545253073E+03   -0.16048E+02   -0.15317E+02114832   0.879E+01
DAV:   6    -0.535473836253E+03   -0.92858E+00   -0.89693E+00123720   0.174E+01    0.116E+02
DAV:   7    -0.437878790260E+03    0.97595E+02   -0.46675E+01105736   0.448E+01    0.806E+01
DAV:   8    -0.439932742834E+03   -0.20540E+01   -0.29405E+01122384   0.329E+01    0.600E+01
DAV:   9    -0.440104279358E+03   -0.17154E+00   -0.26113E+00109480   0.110E+01    0.481E+01
DAV:  10    -0.439792264446E+03    0.31201E+00   -0.33109E+00116432   0.144E+01    0.143E+01
DAV:  11    -0.440011076157E+03   -0.21881E+00   -0.11903E+00108864   0.737E+00    0.654E+00
DAV:  12    -0.440007099923E+03    0.39762E-02   -0.18589E-01118952   0.289E+00    0.345E+00
DAV:  13    -0.440000096427E+03    0.70035E-02   -0.69175E-02118432   0.187E+00    0.197E+00
DAV:  14    -0.440003332922E+03   -0.32365E-02   -0.22601E-02122064   0.982E-01    0.110E+00
DAV:  15    -0.440003208530E+03    0.12439E-03   -0.38116E-03116704   0.381E-01    0.828E-01
DAV:  16    -0.440003466573E+03   -0.25804E-03   -0.19431E-03114504   0.326E-01    0.640E-01
DAV:  17    -0.440002958896E+03    0.50768E-03   -0.28852E-03112680   0.412E-01    0.230E-01
DAV:  18    -0.440003119530E+03   -0.16063E-03   -0.98966E-04117096   0.230E-01    0.230E-01
DAV:  19    -0.440003131619E+03   -0.12089E-04   -0.18432E-04113656   0.682E-02    0.251E-01
DAV:  20    -0.440003133603E+03   -0.19837E-05   -0.39116E-05 77960   0.291E-02
   1 F= -.44000313E+03 E0= -.43998966E+03  d E =-.269472E-01  mag=    -0.1716
  in kB     194.60687   194.18001   194.04490     0.39553     0.31041     0.03808
  external pressure =      194.28 kB  Pullay stress =        0.00 kB

P1 at 20 GPa, as DFT relaxed it:
P1; a 6.705, b 8.352, c 8.747, α 73.9, β 68.6, γ 73.7
Ga 0.094 0.195 0.433
Ga 0.909 0.805 0.571
Ga 0.900 0.071 0.790
Ga 0.918 0.300 0.063
Ir 0.073 0.945 0.199
Ir 0.577 0.946 0.200
Ir 0.080 0.698 0.942
Ir 0.073 0.448 0.693
Ir 0.572 0.447 0.701
Ir 0.922 0.558 0.307
Pb 0.359 0.067 0.817
Pb 0.629 0.192 0.435
Pb 0.416 0.832 0.520
Pb 0.399 0.548 0.320
Pb 0.603 0.706 0.932
Pb 0.432 0.323 0.019
O 0.019 0.999 0.418
O 0.923 0.840 0.776
O 0.635 0.556 0.464
O 0.622 0.928 0.616
O 0.781 0.229 0.626
O 0.367 0.828 0.190
O 0.790 0.079 0.192
O 0.095 0.411 0.465
O 0.380 0.168 0.266
O 0.194 0.062 0.621
O 0.180 0.658 0.553
O 0.931 0.765 0.356
O 0.050 0.486 0.909
O 0.932 0.331 0.273
O 0.628 0.053 0.958
O 0.644 0.433 0.089
O 0.787 0.719 0.133
O 0.370 0.333 0.674
O 0.784 0.580 0.699
O 0.102 0.909 0.976
O 0.371 0.669 0.768
O 0.209 0.562 0.124
O 0.189 0.148 0.062
O 0.964 0.245 0.850
Ga has 5 or 6 O at 1.83–2.16 Å; Ir has 5 or 6 O at 1.91–2.10 Å; Pb has 5 to 7 O at 2.15–2.67 Å; Ir–Pb contacts of 2.59–2.61 Å.

VASP's OSZICAR for P1 at 20 GPa, and the stress from its OUTCAR, to which the script adds a correction for the finite basis (the Pulay stress):
       N       E                     dE             d eps       ncg     rms          rms(c)
DAV:   1     0.109906119619E+05    0.10991E+05   -0.18091E+05 64536   0.304E+03
DAV:   2     0.231801616058E+04   -0.86726E+04   -0.80058E+04 59384   0.124E+03
DAV:   3    -0.454303675078E+03   -0.27723E+04   -0.25747E+04 64280   0.660E+02
DAV:   4    -0.101888544292E+04   -0.56458E+03   -0.52976E+03 90168   0.350E+02
DAV:   5    -0.106797449631E+04   -0.49089E+02   -0.45952E+02 93432   0.110E+02
DAV:   6    -0.107176343254E+04   -0.37889E+01   -0.35813E+01 96192   0.252E+01    0.162E+02
DAV:   7    -0.875810935600E+03    0.19595E+03   -0.97621E+01 86056   0.457E+01    0.112E+02
DAV:   8    -0.879331174363E+03   -0.35202E+01   -0.67126E+01 99496   0.369E+01    0.862E+01
DAV:   9    -0.879306311108E+03    0.24863E-01   -0.71148E+00 89432   0.128E+01    0.697E+01
DAV:  10    -0.878047474534E+03    0.12588E+01   -0.91875E+00 91952   0.155E+01    0.256E+01
DAV:  11    -0.878453972480E+03   -0.40650E+00   -0.35421E+00 89552   0.957E+00    0.112E+01
DAV:  12    -0.878431161011E+03    0.22811E-01   -0.58386E-01 93184   0.402E+00    0.517E+00
DAV:  13    -0.878406194321E+03    0.24967E-01   -0.19607E-01 96248   0.222E+00    0.327E+00
DAV:  14    -0.878418376380E+03   -0.12182E-01   -0.96813E-02 96568   0.136E+00    0.237E+00
DAV:  15    -0.878420885784E+03   -0.25094E-02   -0.22289E-02 90664   0.681E-01    0.139E+00
DAV:  16    -0.878420813675E+03    0.72109E-04   -0.89032E-03 93320   0.469E-01    0.979E-01
DAV:  17    -0.878420854405E+03   -0.40730E-04   -0.57379E-03 95704   0.280E-01    0.627E-01
DAV:  18    -0.878420565498E+03    0.28891E-03   -0.30314E-03 93072   0.207E-01    0.456E-01
DAV:  19    -0.878420255324E+03    0.31017E-03   -0.15533E-03 94688   0.166E-01    0.259E-01
DAV:  20    -0.878420209060E+03    0.46264E-04   -0.36241E-04 83640   0.719E-02    0.243E-01
DAV:  21    -0.878419958622E+03    0.25044E-03   -0.51306E-04 78520   0.625E-02    0.139E-01
DAV:  22    -0.878419998633E+03   -0.40010E-04   -0.16502E-04 71512   0.552E-02    0.861E-02
DAV:  23    -0.878419934367E+03    0.64265E-04   -0.10691E-04 53272   0.347E-02    0.402E-02
DAV:  24    -0.878419930906E+03    0.34617E-05   -0.20452E-05 42576   0.280E-02
   1 F= -.87841993E+03 E0= -.87839081E+03  d E =-.582479E-01  mag=    -0.0171
  in kB     193.62191   193.56893   194.15650    -0.12820    -0.06492    -0.72353
  external pressure =      193.78 kB  Pullay stress =        0.00 kB

Ga2O3 at 20 GPa, as DFT relaxed it:
R-3c; a 4.883, b 4.883, c 13.026, α 90.0, β 90.0, γ 120.0
Ga 12c 0.333 0.667 0.311
O 18e 0.363 0.333 0.083
Ga has 6 O at 1.88–2.02 Å.

VASP's OSZICAR for Ga2O3 at 20 GPa, and the stress from its OUTCAR, to which the script adds a correction for the finite basis (the Pulay stress):
       N       E                     dE             d eps       ncg     rms          rms(c)
DAV:   1    -0.993204147964E+02   -0.99320E+02   -0.29588E+00 18704   0.187E+01    0.343E+00
DAV:   2    -0.993129451725E+02    0.74696E-02   -0.38173E-01 20794   0.884E+00    0.322E+00
DAV:   3    -0.993172100049E+02   -0.42648E-02   -0.45387E-02 20083   0.157E+00    0.247E+00
DAV:   4    -0.993126126020E+02    0.45974E-02   -0.17022E-02 21026   0.800E-01    0.291E-01
DAV:   5    -0.993142027983E+02   -0.15902E-02   -0.50308E-03 18173   0.660E-01    0.482E-01
DAV:   6    -0.993135357529E+02    0.66705E-03   -0.36238E-04 20449   0.154E-01    0.205E-01
DAV:   7    -0.993133739177E+02    0.16184E-03   -0.36306E-04 18100   0.163E-01    0.842E-02
DAV:   8    -0.993131409012E+02    0.23302E-03   -0.36227E-05 17676   0.771E-02    0.366E-02
DAV:   9    -0.993132570148E+02   -0.11611E-03   -0.24884E-06 11617   0.176E-02    0.258E-02
DAV:  10    -0.993132134400E+02    0.43575E-04   -0.87674E-07 11574   0.150E-02    0.938E-04
DAV:  11    -0.993132142470E+02   -0.80698E-06   -0.52149E-07 10880   0.657E-03
   1 F= -.99313214E+02 E0= -.99313214E+02  d E =-.175083E-22
  in kB     190.14518   190.14518   189.66731     0.00000    -0.00000    -0.00000
  external pressure =      189.99 kB  Pullay stress =        0.00 kB

PbO at 20 GPa, as DFT relaxed it:
Pbcm; a 5.327, b 4.813, c 4.591, α 90.0, β 90.0, γ 90.0
Pb 4d 0.761 0.010 0.750
O 4d 0.648 0.558 0.750
Pb has 4 O at 2.20–2.40 Å.

VASP's OSZICAR for PbO at 20 GPa, and the stress from its OUTCAR, to which the script adds a correction for the finite basis (the Pulay stress):
       N       E                     dE             d eps       ncg     rms          rms(c)
DAV:   1    -0.253821214266E+03   -0.25382E+03   -0.15546E+00  5096   0.155E+01    0.868E-01
DAV:   2    -0.253829918152E+03   -0.87039E-02   -0.13459E-01  5616   0.364E+00    0.470E-01
DAV:   3    -0.253831454781E+03   -0.15366E-02   -0.12070E-02  5528   0.114E+00    0.159E-01
DAV:   4    -0.253831729917E+03   -0.27514E-03   -0.63862E-04  5632   0.296E-01    0.678E-02
DAV:   5    -0.253831775623E+03   -0.45706E-04   -0.22356E-04  5488   0.151E-01    0.132E-02
DAV:   6    -0.253831777273E+03   -0.16500E-05   -0.10634E-05  4432   0.450E-02
   1 F= -.25383178E+03 E0= -.25383178E+03  d E =-.348388-153
  in kB     199.14496   199.00093   197.75979     0.00000     0.00000     0.00000
  external pressure =      198.64 kB  Pullay stress =        0.00 kB

Ir at 20 GPa, as DFT relaxed it:
Fm-3m; a 3.778, b 3.778, c 3.778, α 90.0, β 90.0, γ 90.0
Ir 4b 0.500 0.000 0.000
Ir has 12 neighbours at 2.67 Å.

VASP's OSZICAR for Ir at 20 GPa, and the stress from its OUTCAR, to which the script adds a correction for the finite basis (the Pulay stress):
       N       E                     dE             d eps       ncg     rms          rms(c)
DAV:   1    -0.525907311888E+02   -0.52591E+02   -0.15519E-01  5904   0.419E+00    0.138E+00
DAV:   2    -0.525860667261E+02    0.46645E-02   -0.50683E-03  7264   0.763E-01    0.223E+00
DAV:   3    -0.525858977647E+02    0.16896E-03   -0.56542E-04  6480   0.174E-01    0.185E+00
DAV:   4    -0.525858197182E+02    0.78047E-04   -0.39076E-04  6968   0.192E-01    0.512E-01
DAV:   5    -0.525858127552E+02    0.69630E-05   -0.19677E-05  6808   0.355E-02    0.149E-01
DAV:   6    -0.525858124173E+02    0.33796E-06   -0.53180E-07  6856   0.519E-03    0.673E-02
DAV:   7    -0.525858124644E+02   -0.47191E-07   -0.94705E-07  6600   0.698E-03
   1 F= -.52585812E+02 E0= -.52583553E+02  d E =-.451801E-02
  in kB     186.96682   186.96682   186.96682    -0.00000     0.00000     0.00000
  external pressure =      186.97 kB  Pullay stress =        0.00 kB

Ir2Pb2O7 at 20 GPa, as DFT relaxed it:
Fd-3m (origin choice 1); a 9.942, b 9.942, c 9.942, α 90.0, β 90.0, γ 90.0
Ir 16d 0.375 0.625 0.375
Pb 16c 0.375 0.125 0.375
O 48f 0.211 0.000 0.500
O 8a 0.250 0.250 0.250
Ir has 6 O at 1.96 Å; Pb has 8 O at 2.15–2.40 Å.

VASP's OSZICAR for Ir2Pb2O7 at 20 GPa, and the stress from its OUTCAR, to which the script adds a correction for the finite basis (the Pulay stress):
       N       E                     dE             d eps       ncg     rms          rms(c)
DAV:   1    -0.537487370644E+03   -0.53749E+03   -0.45226E+00  3000   0.162E+01    0.602E+00
DAV:   2    -0.537491208110E+03   -0.38375E-02   -0.45750E-01  3608   0.418E+00    0.534E+00
DAV:   3    -0.537488688845E+03    0.25193E-02   -0.47394E-02  3592   0.198E+00    0.431E+00
DAV:   4    -0.537498756572E+03   -0.10068E-01   -0.49394E-02  3712   0.154E+00    0.109E+00
DAV:   5    -0.537490492902E+03    0.82637E-02   -0.14996E-02  3800   0.105E+00    0.641E-01
DAV:   6    -0.537490937334E+03   -0.44443E-03   -0.19509E-03  3728   0.258E-01    0.315E-01
DAV:   7    -0.537490916813E+03    0.20521E-04   -0.63784E-05  3000   0.601E-02    0.195E-01
DAV:   8    -0.537490908349E+03    0.84632E-05   -0.24398E-05  2184   0.479E-02    0.660E-02
DAV:   9    -0.537490909301E+03   -0.95185E-06   -0.29435E-05  2280   0.292E-02
   1 F= -.53749091E+03 E0= -.53749091E+03  d E =-.904144E-17
  in kB     193.98664   193.98664   193.98664    -0.00000    -0.00000    -0.00000
  external pressure =      193.99 kB  Pullay stress =        0.00 kB
